# A comparison of methods: Cs7K6Rb7Tl7N9 (part 2 of 2)

The nominal charges in Cs7K6Rb7Tl7N9 are Cs +1, K +1, Rb +1, Tl +1 and N -3.

VASP's OUTCAR for CsN2, relaxed in r2SCAN+rVV10
  FREE ENERGIE OF THE ION-ELECTRON SYSTEM (eV)
  ---------------------------------------------------
  free  energy   TOTEN  =       -45.07862471 eV
  energy  without entropy=      -45.06918333  energy(sigma->0) =      -45.07390402
  in kB      -1.73014    -1.73014    -3.96886     0.00000    -0.00000     0.00000
  external pressure =       -2.48 kB  Pullay stress =        0.00 kB
 VOLUME and BASIS-vectors are now :
 -----------------------------------------------------------------------------
  energy-cutoff  :      600.00
  volume of cell :       75.29
      direct lattice vectors                 reciprocal lattice vectors
    -0.000000000 -4.553853597  0.000000000    -0.000000000 -0.219594236  0.137713367
    -4.553853597  0.000000000 -0.000000000    -0.219594236  0.000000000 -0.137713367
     2.276926799 -2.276926799 -3.630729604     0.000000000 -0.000000000 -0.275426735
  length of vectors
     4.553853597  4.553853597  4.852936096     0.259203781  0.259203781  0.275426735

VASP's OUTCAR for Cs8Tl11, relaxed in r2SCAN+D3(BJ)
  FREE ENERGIE OF THE ION-ELECTRON SYSTEM (eV)
  ---------------------------------------------------
  free  energy   TOTEN  =     -1607.29466244 eV
  energy  without entropy=    -1607.20156571  energy(sigma->0) =    -1607.24811407
 Edisp (eV)   -3.85832
  in kB      -0.40487    -0.40487    -0.26365     0.00000     0.00000    -0.00000
  external pressure =       -0.36 kB  Pullay stress =        0.00 kB
 VOLUME and BASIS-vectors are now :
 -----------------------------------------------------------------------------
  energy-cutoff  :      600.00
  volume of cell :     1755.95
      direct lattice vectors                 reciprocal lattice vectors
   -10.592654895  0.000000000 -0.000000000    -0.094405039 -0.054504775  0.036892454
     5.296327448 -9.173508233  0.000000000    -0.000000000 -0.109009550  0.018446227
     5.296327448  3.057836078 18.070542782    -0.000000000  0.000000000  0.055338681
  length of vectors
    10.592654895 10.592654895 19.077367804     0.115083166  0.110559238  0.055338681

VASP's OUTCAR for Cs8Tl11, relaxed in r2SCAN+D4
  FREE ENERGIE OF THE ION-ELECTRON SYSTEM (eV)
  ---------------------------------------------------
  free  energy   TOTEN  =     -1605.40640306 eV
  energy  without entropy=    -1605.31337233  energy(sigma->0) =    -1605.35988770
  Edisp (eV):   -1.92136
  in kB      -0.47064    -0.47064    -0.15641     0.00000     0.00000    -0.00000
  external pressure =       -0.37 kB  Pullay stress =        0.00 kB
 VOLUME and BASIS-vectors are now :
 -----------------------------------------------------------------------------
  energy-cutoff  :      600.00
  volume of cell :     1787.27
      direct lattice vectors                 reciprocal lattice vectors
   -10.657251114  0.000000000 -0.000000000    -0.093832827 -0.054174408  0.036689418
     5.328625557 -9.229450200  0.000000000    -0.000000000 -0.108348816  0.018344709
     5.328625557  3.076483400 18.170543712    -0.000000000  0.000000000  0.055034126
  length of vectors
    10.657251114 10.657251114 19.184046998     0.114392217  0.109890829  0.055034126

VASP's OUTCAR for Cs8Tl11, relaxed in r2SCAN+rVV10
  FREE ENERGIE OF THE ION-ELECTRON SYSTEM (eV)
  ---------------------------------------------------
  free  energy   TOTEN  =     -1585.60971298 eV
  energy  without entropy=    -1585.51668867  energy(sigma->0) =    -1585.56320083
  in kB      -0.06470    -0.06470    -0.16799     0.00000     0.00000    -0.00000
  external pressure =       -0.10 kB  Pullay stress =        0.00 kB
 VOLUME and BASIS-vectors are now :
 -----------------------------------------------------------------------------
  energy-cutoff  :      600.00
  volume of cell :     1730.92
      direct lattice vectors                 reciprocal lattice vectors
   -10.540902748  0.000000000 -0.000000000    -0.094868535 -0.054772374  0.037060989
     5.270451374 -9.128689559  0.000000000    -0.000000000 -0.109544748  0.018530495
     5.270451374  3.042896520 17.988366675    -0.000000000  0.000000000  0.055591484
  length of vectors
    10.540902748 10.540902748 18.989950304     0.115644147  0.111100995  0.055591484

VASP's OUTCAR for K10Tl7, relaxed in r2SCAN+D3(BJ)
  FREE ENERGIE OF THE ION-ELECTRON SYSTEM (eV)
  ---------------------------------------------------
  free  energy   TOTEN  =     -1841.82350378 eV
  energy  without entropy=    -1841.66203601  energy(sigma->0) =    -1841.74276989
 Edisp (eV)   -6.39999
  in kB       0.23172    -0.20774    -0.91693     0.00000     0.00000    -0.06256
  external pressure =       -0.30 kB  Pullay stress =        0.00 kB
 VOLUME and BASIS-vectors are now :
 -----------------------------------------------------------------------------
  energy-cutoff  :      600.00
  volume of cell :     2946.77
      direct lattice vectors                 reciprocal lattice vectors
    -9.998897579  0.000000000 -0.009064596    -0.100006400  0.000000000 -0.005102647
     0.678349851 -0.000000000-13.294928519     0.000068185  0.000000000 -0.075213172
     0.000000000-22.166010415 -0.000000000    -0.000000000 -0.045114118  0.000000000
  length of vectors
     9.998901688 13.312223061 22.166010415     0.100136492  0.075213203  0.045114118

VASP's OUTCAR for K10Tl7, relaxed in r2SCAN+D4
  FREE ENERGIE OF THE ION-ELECTRON SYSTEM (eV)
  ---------------------------------------------------
  free  energy   TOTEN  =     -1837.74483627 eV
  energy  without entropy=    -1837.58100968  energy(sigma->0) =    -1837.66292297
  Edisp (eV):   -2.22451
  in kB       0.64982     0.11046    -0.87457     0.00000     0.00000    -0.08136
  external pressure =       -0.04 kB  Pullay stress =        0.00 kB
 VOLUME and BASIS-vectors are now :
 -----------------------------------------------------------------------------
  energy-cutoff  :      600.00
  volume of cell :     3015.77
      direct lattice vectors                 reciprocal lattice vectors
   -10.072387252  0.000000000  0.001849856    -0.099282279 -0.000000000 -0.005171277
     0.697945769 -0.000000000-13.399716305    -0.000013706 -0.000000000 -0.074629160
     0.000000000-22.344658168  0.000000000     0.000000000 -0.044753426  0.000000000
  length of vectors
    10.072387421 13.417880807 22.344658168     0.099416865  0.074629161  0.044753426

VASP's OUTCAR for K10Tl7, relaxed in r2SCAN+rVV10
  FREE ENERGIE OF THE ION-ELECTRON SYSTEM (eV)
  ---------------------------------------------------
  free  energy   TOTEN  =     -1808.88832387 eV
  energy  without entropy=    -1808.72589781  energy(sigma->0) =    -1808.80711084
  in kB       0.37848    -0.14499    -0.83961     0.00000     0.00000    -0.01849
  external pressure =       -0.20 kB  Pullay stress =        0.00 kB
 VOLUME and BASIS-vectors are now :
 -----------------------------------------------------------------------------
  energy-cutoff  :      600.00
  volume of cell :     2956.25
      direct lattice vectors                 reciprocal lattice vectors
   -10.003670373  0.000000000  0.010174991    -0.099968483 -0.000000000 -0.005086133
     0.677201814 -0.000000000-13.310474134    -0.000076419 -0.000000000 -0.075132692
     0.000000000-22.202922801  0.000000000     0.000000000 -0.045039115  0.000000000
  length of vectors
    10.003675547 13.327690121 22.202922801     0.100097784  0.075132731  0.045039115

VASP's OUTCAR for CsTl, relaxed in r2SCAN+D3(BJ)
  FREE ENERGIE OF THE ION-ELECTRON SYSTEM (eV)
  ---------------------------------------------------
  free  energy   TOTEN  =      -964.65521426 eV
  energy  without entropy=     -964.65521426  energy(sigma->0) =     -964.65521426
 Edisp (eV)   -2.38693
  in kB      -0.59571    -0.22578    -0.36226     0.00000     0.00000     0.00000
  external pressure =       -0.39 kB  Pullay stress =        0.00 kB
 VOLUME and BASIS-vectors are now :
 -----------------------------------------------------------------------------
  energy-cutoff  :      600.00
  volume of cell :     1132.18
      direct lattice vectors                 reciprocal lattice vectors
     0.000000000  0.000000000  8.617059859    -0.000000000  0.000000000  0.116048863
     8.193886862 -8.017456377  0.000000000     0.061021101 -0.062363919  0.000000000
     8.193886862  8.017456377  0.000000000     0.061021101  0.062363919 -0.000000000
  length of vectors
     8.617059859 11.463829581 11.463829581     0.116048863  0.087251551  0.087251551

VASP's OUTCAR for CsTl, relaxed in r2SCAN+D4
  FREE ENERGIE OF THE ION-ELECTRON SYSTEM (eV)
  ---------------------------------------------------
  free  energy   TOTEN  =      -963.39957769 eV
  energy  without entropy=     -963.39957769  energy(sigma->0) =     -963.39957769
  Edisp (eV):   -1.09906
  in kB      -0.57125    -0.28332    -0.41165     0.00000     0.00000     0.00000
  external pressure =       -0.42 kB  Pullay stress =        0.00 kB
 VOLUME and BASIS-vectors are now :
 -----------------------------------------------------------------------------
  energy-cutoff  :      600.00
  volume of cell :     1152.94
      direct lattice vectors                 reciprocal lattice vectors
     0.000000000  0.000000000  8.661547331    -0.000000000  0.000000000  0.115452813
     8.245544220 -8.071615883  0.000000000     0.060638811 -0.061945465  0.000000000
     8.245544220  8.071615883  0.000000000     0.060638811  0.061945465 -0.000000000
  length of vectors
     8.661547331 11.538630008 11.538630008     0.115452813  0.086685097  0.086685097

VASP's OUTCAR for CsTl, relaxed in r2SCAN+rVV10
  FREE ENERGIE OF THE ION-ELECTRON SYSTEM (eV)
  ---------------------------------------------------
  free  energy   TOTEN  =      -951.25286463 eV
  energy  without entropy=     -951.25286463  energy(sigma->0) =     -951.25286463
  in kB      -0.72695    -0.36172    -0.49871     0.00000     0.00000     0.00000
  external pressure =       -0.53 kB  Pullay stress =        0.00 kB
 VOLUME and BASIS-vectors are now :
 -----------------------------------------------------------------------------
  energy-cutoff  :      600.00
  volume of cell :     1117.46
      direct lattice vectors                 reciprocal lattice vectors
     0.000000000  0.000000000  8.588162021    -0.000000000  0.000000000  0.116439350
     8.156165448 -7.976572009  0.000000000     0.061303317 -0.062683569  0.000000000
     8.156165448  7.976572009  0.000000000     0.061303317  0.062683569 -0.000000000
  length of vectors
     8.588162021 11.408274884 11.408274884     0.116439350  0.087677400  0.087677400

VASP's OUTCAR for Rb, relaxed in r2SCAN+D3(BJ)
  FREE ENERGIE OF THE ION-ELECTRON SYSTEM (eV)
  ---------------------------------------------------
  free  energy   TOTEN  =       -16.20506721 eV
  energy  without entropy=      -16.20140659  energy(sigma->0) =      -16.20323690
 Edisp (eV)   -0.04661
  in kB       0.36691     0.36691     0.36691     0.00000    -0.00000     0.00000
  external pressure =        0.37 kB  Pullay stress =        0.00 kB
 VOLUME and BASIS-vectors are now :
 -----------------------------------------------------------------------------
  energy-cutoff  :      600.00
  volume of cell :       91.59
      direct lattice vectors                 reciprocal lattice vectors
     0.000000000  3.577757300  3.577757300    -0.139752353  0.139752353  0.139752353
     3.577757300  0.000000000  3.577757300     0.139752353 -0.139752353  0.139752353
     3.577757300  3.577757300  0.000000000     0.139752353  0.139752353 -0.139752353
  length of vectors
     5.059712897  5.059712897  5.059712897     0.242058175  0.242058175  0.242058175

VASP's OUTCAR for Rb, relaxed in r2SCAN+D4
  FREE ENERGIE OF THE ION-ELECTRON SYSTEM (eV)
  ---------------------------------------------------
  free  energy   TOTEN  =       -16.18022989 eV
  energy  without entropy=      -16.17655004  energy(sigma->0) =      -16.17838996
  Edisp (eV):   -0.02083
  in kB       0.33859     0.33859     0.33859     0.00000    -0.00000     0.00000
  external pressure =        0.34 kB  Pullay stress =        0.00 kB
 VOLUME and BASIS-vectors are now :
 -----------------------------------------------------------------------------
  energy-cutoff  :      600.00
  volume of cell :       93.07
      direct lattice vectors                 reciprocal lattice vectors
    -0.000000000  3.596919505  3.596919505    -0.139007837  0.139007837  0.139007837
     3.596919505 -0.000000000  3.596919505     0.139007837 -0.139007837  0.139007837
     3.596919505  3.596919505  0.000000000     0.139007837  0.139007837 -0.139007837
  length of vectors
     5.086812347  5.086812347  5.086812347     0.240768636  0.240768636  0.240768636

VASP's OUTCAR for Rb, relaxed in r2SCAN+rVV10
  FREE ENERGIE OF THE ION-ELECTRON SYSTEM (eV)
  ---------------------------------------------------
  free  energy   TOTEN  =       -15.86496581 eV
  energy  without entropy=      -15.86129540  energy(sigma->0) =      -15.86313060
  in kB      -0.14907    -0.14907    -0.14907     0.00000    -0.00000     0.00000
  external pressure =       -0.15 kB  Pullay stress =        0.00 kB
 VOLUME and BASIS-vectors are now :
 -----------------------------------------------------------------------------
  energy-cutoff  :      600.00
  volume of cell :       93.01
      direct lattice vectors                 reciprocal lattice vectors
     0.000000000  3.596145476  3.596145476    -0.139037757  0.139037757  0.139037757
     3.596145476 -0.000000000  3.596145476     0.139037757 -0.139037757  0.139037757
     3.596145476  3.596145476 -0.000000000     0.139037757  0.139037757 -0.139037757
  length of vectors
     5.085717704  5.085717704  5.085717704     0.240820459  0.240820459  0.240820459

VASP's OUTCAR for N2 gas, relaxed in r2SCAN+D3(BJ)
  FREE ENERGIE OF THE ION-ELECTRON SYSTEM (eV)
  ---------------------------------------------------
  free  energy   TOTEN  =       -18.40192709 eV
  energy  without entropy=      -18.40192709  energy(sigma->0) =      -18.40192709
 Edisp (eV)   -0.00288
  in kB      -0.05950    -0.05936    -0.06456    -0.00127    -0.00200    -0.00215
  external pressure =       -0.06 kB  Pullay stress =        0.00 kB
 VOLUME and BASIS-vectors are now :
 -----------------------------------------------------------------------------
  energy-cutoff  :      600.00
  volume of cell :     1698.20
      direct lattice vectors                 reciprocal lattice vectors
    11.613060000  0.000000000  0.000000000     0.086109949 -0.000000000 -0.000000000
     0.000000000 11.961520000  0.000000000     0.000000000  0.083601415 -0.000000000
     0.000000000  0.000000000 12.225180000     0.000000000  0.000000000  0.081798387
  length of vectors
    11.613060000 11.961520000 12.225180000     0.086109949  0.083601415  0.081798387

VASP's OUTCAR for N2 gas, relaxed in r2SCAN+D4
  FREE ENERGIE OF THE ION-ELECTRON SYSTEM (eV)
  ---------------------------------------------------
  free  energy   TOTEN  =       -18.40133878 eV
  energy  without entropy=      -18.40133878  energy(sigma->0) =      -18.40133878
  Edisp (eV):   -0.00229
  in kB      -0.05949    -0.05935    -0.06455    -0.00126    -0.00199    -0.00214
  external pressure =       -0.06 kB  Pullay stress =        0.00 kB
 VOLUME and BASIS-vectors are now :
 -----------------------------------------------------------------------------
  energy-cutoff  :      600.00
  volume of cell :     1698.20
      direct lattice vectors                 reciprocal lattice vectors
    11.613060000 -0.000000000 -0.000000000     0.086109949 -0.000000000 -0.000000000
     0.000000000 11.961520000  0.000000000     0.000000000  0.083601415 -0.000000000
     0.000000000  0.000000000 12.225180000     0.000000000 -0.000000000  0.081798387
  length of vectors
    11.613060000 11.961520000 12.225180000     0.086109949  0.083601415  0.081798387

VASP's OUTCAR for N2 gas, relaxed in r2SCAN+rVV10
  FREE ENERGIE OF THE ION-ELECTRON SYSTEM (eV)
  ---------------------------------------------------
  free  energy   TOTEN  =       -17.95789464 eV
  energy  without entropy=      -17.95789464  energy(sigma->0) =      -17.95789464
  in kB      -0.06270    -0.06341    -0.06802    -0.00662    -0.00754    -0.00724
  external pressure =       -0.06 kB  Pullay stress =        0.00 kB
 VOLUME and BASIS-vectors are now :
 -----------------------------------------------------------------------------
  energy-cutoff  :      600.00
  volume of cell :     1698.20
      direct lattice vectors                 reciprocal lattice vectors
    11.613060000 -0.000000000 -0.000000000     0.086109949 -0.000000000 -0.000000000
     0.000000000 11.961520000  0.000000000     0.000000000  0.083601415 -0.000000000
     0.000000000  0.000000000 12.225180000     0.000000000 -0.000000000  0.081798387
  length of vectors
    11.613060000 11.961520000 12.225180000     0.086109949  0.083601415  0.081798387

VASP's OUTCAR for Cs2KRb, relaxed in r2SCAN+D3(BJ)
  FREE ENERGIE OF THE ION-ELECTRON SYSTEM (eV)
  ---------------------------------------------------
  free  energy   TOTEN  =       -78.16786076 eV
  energy  without entropy=      -78.14628463  energy(sigma->0) =      -78.15707269
 Edisp (eV)   -0.17561
  in kB      -0.09260    -0.09260    -0.09260     0.00000    -0.00000    -0.00000
  external pressure =       -0.09 kB  Pullay stress =        0.00 kB
 VOLUME and BASIS-vectors are now :
 -----------------------------------------------------------------------------
  energy-cutoff  :      600.00
  volume of cell :      400.36
      direct lattice vectors                 reciprocal lattice vectors
     0.000000000  5.849808617  5.849808617    -0.085472882  0.085472882  0.085472882
     5.849808617  0.000000000  5.849808617     0.085472882 -0.085472882  0.085472882
     5.849808617  5.849808617  0.000000000     0.085472882  0.085472882 -0.085472882
  length of vectors
     8.272878683  8.272878683  8.272878683     0.148043374  0.148043374  0.148043374

VASP's OUTCAR for Cs2KRb, relaxed in r2SCAN+D4
  FREE ENERGIE OF THE ION-ELECTRON SYSTEM (eV)
  ---------------------------------------------------
  free  energy   TOTEN  =       -78.06761419 eV
  energy  without entropy=      -78.04596416  energy(sigma->0) =      -78.05678918
  Edisp (eV):   -0.07328
  in kB      -0.08808    -0.08808    -0.08808    -0.00000    -0.00000    -0.00000
  external pressure =       -0.09 kB  Pullay stress =        0.00 kB
 VOLUME and BASIS-vectors are now :
 -----------------------------------------------------------------------------
  energy-cutoff  :      600.00
  volume of cell :      407.26
      direct lattice vectors                 reciprocal lattice vectors
     0.000000000  5.883217433  5.883217433    -0.084987510  0.084987510  0.084987510
     5.883217433  0.000000000  5.883217433     0.084987510 -0.084987510  0.084987510
     5.883217433  5.883217433  0.000000000     0.084987510  0.084987510 -0.084987510
  length of vectors
     8.320125884  8.320125884  8.320125884     0.147202685  0.147202685  0.147202685

VASP's OUTCAR for Cs2KRb, relaxed in r2SCAN+rVV10
  FREE ENERGIE OF THE ION-ELECTRON SYSTEM (eV)
  ---------------------------------------------------
  free  energy   TOTEN  =       -76.50547986 eV
  energy  without entropy=      -76.48401088  energy(sigma->0) =      -76.49474537
  in kB      -0.08942    -0.08942    -0.08942     0.00000    -0.00000     0.00000
  external pressure =       -0.09 kB  Pullay stress =        0.00 kB
 VOLUME and BASIS-vectors are now :
 -----------------------------------------------------------------------------
  energy-cutoff  :      600.00
  volume of cell :      396.42
      direct lattice vectors                 reciprocal lattice vectors
     0.000000000  5.830516120  5.830516120    -0.085755702  0.085755702  0.085755702
     5.830516120  0.000000000  5.830516120     0.085755702 -0.085755702  0.085755702
     5.830516120  5.830516120  0.000000000     0.085755702  0.085755702 -0.085755702
  length of vectors
     8.245594973  8.245594973  8.245594973     0.148533232  0.148533232  0.148533232

